# A search under pressure: Nb2V6SnO21

DFT here is VASP in r²SCAN+rVV10.

SnO2 at 5 GPa, as DFT relaxed it:
P42/mnm; a 4.704, b 4.704, c 3.187, α 90.0, β 90.0, γ 90.0
Sn 2a 0.500 0.500 0.500
O 4f 0.195 0.805 0.500
Sn has 6 O at 2.03–2.05 Å.

VASP's OSZICAR for SnO2 at 5 GPa, and the stress from its OUTCAR, to which the script adds a correction for the finite basis (the Pulay stress):
       N       E                     dE             d eps       ncg     rms          rms(c)
DAV:   1    -0.833150422551E+02   -0.83315E+02   -0.18291E+00  4016   0.264E+01    0.233E+00
DAV:   2    -0.833135451884E+02    0.14971E-02   -0.91300E-02  3632   0.934E+00    0.179E+00
DAV:   3    -0.833152912167E+02   -0.17460E-02   -0.10522E-02  3760   0.120E+00    0.605E-01
DAV:   4    -0.833155344445E+02   -0.24323E-03   -0.63918E-04  3808   0.806E-01    0.605E-02
DAV:   5    -0.833155627819E+02   -0.28337E-04   -0.11869E-04  3904   0.157E-01    0.180E-02
DAV:   6    -0.833155598934E+02    0.28885E-05   -0.34366E-06  3152   0.981E-02    0.557E-03
DAV:   7    -0.833155597652E+02    0.12826E-06   -0.97326E-07  2240   0.153E-02
   1 F= -.83315560E+02 E0= -.83315560E+02  d E =-.226962E-31
  in kB      47.33905    47.33905    47.30888    -0.00000     0.00000     0.00000
  external pressure =       47.33 kB  Pullay stress =        0.00 kB

V3O7 at 5 GPa, as DFT relaxed it:
Cc; a 11.801, b 4.717, c 6.937, α 90.0, β 93.8, γ 90.0
V 4a 0.043 0.986 0.369
V 4a 0.350 0.017 0.303
V 4a 0.157 0.516 0.173
O 4a 0.134 0.333 0.440
O 4a 0.350 0.867 0.023
O 4a 0.499 0.170 0.246
O 4a 0.277 0.664 0.671
O 4a 0.066 0.167 0.103
O 4a 0.200 0.169 0.798
O 4a 0.424 0.668 0.373
V has 6 O at 1.63–2.09 Å.

VASP's OSZICAR for V3O7 at 5 GPa, and the stress from its OUTCAR, to which the script adds a correction for the finite basis (the Pulay stress):
       N       E                     dE             d eps       ncg     rms          rms(c)
DAV:   1     0.482624980223E+04    0.48262E+04   -0.76611E+04 20072   0.229E+03
DAV:   2     0.770080170380E+03   -0.40562E+04   -0.39027E+04 24184   0.130E+03
DAV:   3    -0.137929394915E+03   -0.90801E+03   -0.83224E+03 34104   0.732E+02
DAV:   4    -0.340676918562E+03   -0.20275E+03   -0.18770E+03 34888   0.387E+02
DAV:   5    -0.369884077097E+03   -0.29207E+02   -0.28674E+02 34528   0.150E+02
DAV:   6    -0.373787946492E+03   -0.39039E+01   -0.38309E+01 34680   0.401E+01    0.603E+01
DAV:   7    -0.236747776214E+03    0.13704E+03   -0.65671E+01 31896   0.121E+02    0.335E+01
DAV:   8    -0.243322006307E+03   -0.65742E+01   -0.15841E+02 33600   0.147E+02    0.520E+01
DAV:   9    -0.245802200038E+03   -0.24802E+01   -0.21505E+01 33214   0.418E+01    0.515E+01
DAV:  10    -0.228273215152E+03    0.17529E+02   -0.16334E+01 33480   0.871E+01    0.311E+01
DAV:  11    -0.226555172617E+03    0.17180E+01   -0.98238E+00 33600   0.413E+01    0.286E+01
DAV:  12    -0.225957639756E+03    0.59753E+00   -0.14396E+00 35296   0.159E+01    0.296E+01
DAV:  13    -0.225879986611E+03    0.77653E-01   -0.51231E-01 33632   0.997E+00    0.339E+01
DAV:  14    -0.225868294630E+03    0.11692E-01   -0.36872E-01 34784   0.913E+00    0.365E+01
DAV:  15    -0.225871301963E+03   -0.30073E-02   -0.69137E-02 35552   0.256E+00    0.379E+01
DAV:  16    -0.225666554402E+03    0.20475E+00   -0.44661E-02 34384   0.231E+00    0.416E+01
DAV:  17    -0.225180802962E+03    0.48575E+00   -0.71204E-02 34160   0.259E+00    0.483E+01
DAV:  18    -0.225361175255E+03   -0.18037E+00   -0.16083E-02 33862   0.153E+00    0.458E+01
DAV:  19    -0.226080405517E+03   -0.71923E+00   -0.39281E-01 33984   0.764E+00    0.298E+01
DAV:  20    -0.226432962456E+03   -0.35256E+00   -0.25551E-01 35078   0.423E+00    0.173E+01
DAV:  21    -0.226560236171E+03   -0.12727E+00   -0.76571E-02 35112   0.263E+00    0.884E+00
DAV:  22    -0.226591608593E+03   -0.31372E-01   -0.41824E-02 34920   0.165E+00    0.278E+00
DAV:  23    -0.226594846203E+03   -0.32376E-02   -0.94606E-03 35480   0.986E-01    0.554E-01
DAV:  24    -0.226594869973E+03   -0.23770E-04   -0.17905E-03 35424   0.368E-01    0.368E-01
DAV:  25    -0.226595049695E+03   -0.17972E-03   -0.54185E-04 34504   0.405E-01    0.126E-01
DAV:  26    -0.226595082146E+03   -0.32451E-04   -0.18042E-04 30560   0.239E-01    0.217E-01
DAV:  27    -0.226595115652E+03   -0.33506E-04   -0.36811E-05 19904   0.152E-01    0.363E-02
DAV:  28    -0.226595134798E+03   -0.19145E-04   -0.59606E-05 23600   0.648E-02    0.454E-02
DAV:  29    -0.226595136985E+03   -0.21869E-05   -0.73187E-06 15520   0.453E-02
   1 F= -.22659514E+03 E0= -.22659514E+03  d E =-.271335E-13  mag=     2.0001
  in kB      36.91836    37.20314    36.91615     0.00000     0.00000     0.03187
  external pressure =       37.01 kB  Pullay stress =        0.00 kB

Nb2O5 at 5 GPa, as DFT relaxed it:
C2/c; a 11.179, b 4.665, c 5.196, α 90.0, β 97.5, γ 90.0
Nb 8f 0.116 0.732 0.081
O 8f 0.090 0.901 0.419
O 8f 0.216 0.414 0.327
O 4e 0.000 0.442 0.250
Nb has 7 O at 1.91–2.17 Å.

VASP's OSZICAR for Nb2O5 at 5 GPa, and the stress from its OUTCAR, to which the script adds a correction for the finite basis (the Pulay stress):
       N       E                     dE             d eps       ncg     rms          rms(c)
DAV:   1    -0.202156818872E+03   -0.20216E+03   -0.38948E+00 11347   0.156E+01    0.314E+01
DAV:   2    -0.202013042142E+03    0.14378E+00   -0.36236E-01 13873   0.746E+00    0.138E+01
DAV:   3    -0.202012107939E+03    0.93420E-03   -0.82904E-02 13004   0.298E+00    0.151E+00
DAV:   4    -0.202006204805E+03    0.59031E-02   -0.11944E-02 13620   0.124E+00    0.157E+00
DAV:   5    -0.202006646023E+03   -0.44122E-03   -0.16235E-03 12892   0.327E-01    0.258E-01
DAV:   6    -0.202006685564E+03   -0.39541E-04   -0.40188E-04 12660   0.158E-01    0.192E-01
DAV:   7    -0.202006672131E+03    0.13434E-04   -0.28305E-05 11092   0.576E-02    0.354E-02
DAV:   8    -0.202006670762E+03    0.13687E-05   -0.72069E-06  7052   0.219E-02
   1 F= -.20200667E+03 E0= -.20200667E+03  d E =-.343699E-23
  in kB      42.37985    42.05650    42.65703     0.00000     0.00000     0.00873
  external pressure =       42.36 kB  Pullay stress =        0.00 kB
